# Searches of neighbouring compositions: Nb2V6SnO21

DFT here is VASP in r²SCAN+rVV10. “The potential” is a learned interatomic potential.

V6O13, as DFT relaxed it:
C2/m; a 11.836, b 3.653, c 10.094, α 90.0, β 100.7, γ 90.0
V 4i 0.790 0.500 0.637
V 4i 0.588 0.000 0.637
V 4i 0.647 0.000 0.999
O 4i 0.614 0.000 0.804
O 4i 0.823 0.500 0.802
O 4i 0.937 0.500 0.592
O 4i 0.620 0.500 0.614
O 4i 0.748 0.500 0.407
O 2b 0.000 0.500 0.000
O 4i 0.680 0.500 0.001
V has 5 or 6 O at 1.64–2.07 Å, not counting any longer bonds.

The relaxation of V6O13 on the coarser k-mesh, printed by the script:
step   energy/eV  volume/Å³  force/(eV/Å)  pressure/GPa  cycles
   1  -219.86629    216.812        0.8642        -3.032       5
   2  -219.93081    214.147        0.3403          -0.1      12
   3  -219.93855     213.91        0.0918         0.397      14
   4  -219.94082    214.209        0.0814         0.145      14
   5  -219.94163    214.438        0.0434        -0.017      13
   6  -219.94188    214.476        0.0161        -0.085      15
   7  -219.94189    214.411        0.0064         0.009      16
   8  -219.93228    214.411        0.0086        -0.046       5
   9  -219.93232    214.366        0.0037         0.069      18

VASP's OSZICAR for V6O13, on the final 10×6×4 k-mesh:
       N       E                     dE             d eps       ncg     rms          rms(c)
DAV:   1     0.439586089111E+04    0.43959E+04   -0.74925E+04 55230   0.214E+03
DAV:   2     0.663411132822E+03   -0.37324E+04   -0.35842E+04 69660   0.125E+03
DAV:   3    -0.174283442640E+03   -0.83769E+03   -0.77202E+03 94480   0.696E+02
DAV:   4    -0.334080496156E+03   -0.15980E+03   -0.15096E+03 94460   0.338E+02
DAV:   5    -0.354200200084E+03   -0.20120E+02   -0.19629E+02 96230   0.116E+02
DAV:   6    -0.356722404440E+03   -0.25222E+01   -0.24415E+01 94820   0.323E+01    0.566E+01
DAV:   7    -0.229353393416E+03    0.12737E+03   -0.66994E+01 84900   0.113E+02    0.313E+01
DAV:   8    -0.227816515478E+03    0.15369E+01   -0.13418E+02 92100   0.125E+02    0.376E+01
DAV:   9    -0.228539349571E+03   -0.72283E+00   -0.14936E+01 89800   0.367E+01    0.364E+01
DAV:  10    -0.220725365704E+03    0.78140E+01   -0.76145E+00 93085   0.552E+01    0.282E+01
DAV:  11    -0.219590730695E+03    0.11346E+01   -0.43081E+00 93390   0.276E+01    0.284E+01
DAV:  12    -0.219058980680E+03    0.53175E+00   -0.61500E-01 96420   0.740E+00    0.361E+01
DAV:  13    -0.216562683582E+03    0.24963E+01   -0.40798E+00 92130   0.191E+01    0.715E+01
DAV:  14    -0.211681496258E+03    0.48812E+01   -0.62288E+00 94810   0.186E+01    0.113E+02
DAV:  15    -0.212116909904E+03   -0.43541E+00   -0.80936E-01 90680   0.121E+01    0.107E+02
DAV:  16    -0.212580679116E+03   -0.46377E+00   -0.21447E-01 94370   0.406E+00    0.102E+02
DAV:  17    -0.212518127991E+03    0.62551E-01   -0.26505E-02 92510   0.206E+00    0.103E+02
DAV:  18    -0.214044641973E+03   -0.15265E+01   -0.46403E-01 89760   0.476E+00    0.927E+01
DAV:  19    -0.219211439108E+03   -0.51668E+01   -0.10906E+01 94120   0.270E+01    0.306E+01
DAV:  20    -0.219669233809E+03   -0.45779E+00   -0.25027E+00 97070   0.145E+01    0.112E+01
DAV:  21    -0.219615624951E+03    0.53609E-01   -0.34858E-01 97650   0.545E+00    0.628E+00
DAV:  22    -0.219473653112E+03    0.14197E+00   -0.68438E-02 96820   0.324E+00    0.631E+00
DAV:  23    -0.219524820292E+03   -0.51167E-01   -0.11042E-02 91770   0.141E+00    0.626E+00
DAV:  24    -0.219778901465E+03   -0.25408E+00   -0.28398E-01 95250   0.685E+00    0.679E+00
DAV:  25    -0.219804968961E+03   -0.26067E-01   -0.50770E-01 94670   0.909E+00    0.889E+00
DAV:  26    -0.219854096050E+03   -0.49127E-01   -0.17540E-01 97490   0.403E+00    0.645E+00
DAV:  27    -0.219912393932E+03   -0.58298E-01   -0.11215E-01 93780   0.382E+00    0.222E+00
DAV:  28    -0.219903436036E+03    0.89579E-02   -0.28002E-02 98260   0.206E+00    0.224E+00
DAV:  29    -0.219936765303E+03   -0.33329E-01   -0.33447E-02 96720   0.265E+00    0.872E-01
DAV:  30    -0.219937584489E+03   -0.81919E-03   -0.26968E-02 95600   0.221E+00    0.659E-01
DAV:  31    -0.219939186428E+03   -0.16019E-02   -0.65043E-03 95920   0.781E-01    0.430E-01
DAV:  32    -0.219941981112E+03   -0.27947E-02   -0.60078E-03 94320   0.955E-01    0.248E-01
DAV:  33    -0.219942118283E+03   -0.13717E-03   -0.12033E-03 97600   0.450E-01    0.170E-01
DAV:  34    -0.219942080552E+03    0.37731E-04   -0.41763E-04 97800   0.281E-01    0.875E-02
DAV:  35    -0.219942020758E+03    0.59794E-04   -0.13799E-04 83410   0.132E-01    0.111E-01
DAV:  36    -0.219942073232E+03   -0.52474E-04   -0.67067E-05 71140   0.109E-01    0.878E-02
DAV:  37    -0.219942090085E+03   -0.16853E-04   -0.20326E-05 48580   0.799E-02    0.491E-02
DAV:  38    -0.219942091982E+03   -0.18975E-05   -0.10622E-05 41420   0.544E-02
   1 F= -.21994209E+03 E0= -.21993232E+03  d E =-.195382E-01  mag=     3.9990

VO2, as DFT relaxed it:
P42/mnm; a 4.529, b 4.529, c 2.826, α 90.0, β 90.0, γ 90.0
V 2b 0.000 0.000 0.500
O 4g 0.700 0.700 0.500
V has 6 O at 1.91–1.92 Å; V–V contacts of 2.83 Å.

The relaxation of VO2 on the coarser k-mesh, printed by the script:
step  energy/eV  volume/Å³  force/(eV/Å)  pressure/GPa  cycles
   1   -70.8206     58.751        0.0081        -3.269      24
   2  -70.82865     57.978        0.0205        -0.143      11
   3  -70.82876     57.958        0.0141         0.106      12
   4  -70.82875     57.966        0.0004        -0.022      12

VASP's OSZICAR for VO2, on the final 12×7×7 k-mesh:
       N       E                     dE             d eps       ncg     rms          rms(c)
DAV:   1     0.103378274286E+04    0.10338E+04   -0.28237E+04 21722   0.201E+03
DAV:   2     0.349279072306E+02   -0.99885E+03   -0.93655E+03 24716   0.106E+03
DAV:   3    -0.105545123205E+03   -0.14047E+03   -0.13057E+03 31932   0.407E+02
DAV:   4    -0.114070156075E+03   -0.85250E+01   -0.82978E+01 32816   0.120E+02
DAV:   5    -0.114373478071E+03   -0.30332E+00   -0.29553E+00 31480   0.198E+01
DAV:   6    -0.114390034424E+03   -0.16556E-01   -0.16357E-01 32128   0.418E+00    0.306E+01
DAV:   7    -0.744908576452E+02    0.39899E+02   -0.17748E+01 29972   0.927E+01    0.173E+01
DAV:   8    -0.727595596133E+02    0.17313E+01   -0.24191E+01 33016   0.103E+02    0.193E+01
DAV:   9    -0.709694761767E+02    0.17901E+01   -0.52854E+00 31640   0.725E+01    0.118E+01
DAV:  10    -0.710701483624E+02   -0.10067E+00   -0.12240E+00 32544   0.192E+01    0.129E+01
DAV:  11    -0.717678166349E+02   -0.69767E+00   -0.29851E+00 31508   0.209E+01    0.838E+00
DAV:  12    -0.709839957796E+02    0.78382E+00   -0.18013E+00 31832   0.363E+01    0.408E+00
DAV:  13    -0.708922934565E+02    0.91702E-01   -0.30897E-01 32360   0.704E+00    0.188E+00
DAV:  14    -0.708672108189E+02    0.25083E-01   -0.91576E-02 31472   0.543E+00    0.163E+00
DAV:  15    -0.708452256416E+02    0.21985E-01   -0.14556E-02 32332   0.291E+00    0.994E-01
DAV:  16    -0.708378687692E+02    0.73569E-02   -0.12334E-02 31852   0.218E+00    0.384E-01
DAV:  17    -0.708369863434E+02    0.88243E-03   -0.23383E-03 32804   0.112E+00    0.125E-01
DAV:  18    -0.708369052278E+02    0.81116E-04   -0.60942E-04 31392   0.464E-01    0.692E-02
DAV:  19    -0.708369127130E+02   -0.74852E-05   -0.16579E-04 32312   0.311E-01    0.281E-02
DAV:  20    -0.708369099285E+02    0.27846E-05   -0.23971E-05 26544   0.998E-02    0.142E-02
DAV:  21    -0.708369063913E+02    0.35372E-05   -0.47009E-06 15208   0.427E-02    0.117E-02
DAV:  22    -0.708369093846E+02   -0.29933E-05   -0.83291E-06 20860   0.902E-02    0.104E-02
DAV:  23    -0.708369070392E+02    0.23454E-05   -0.19223E-06 12612   0.503E-02    0.669E-03
DAV:  24    -0.708369073745E+02   -0.33534E-06   -0.23907E-06 13180   0.228E-02
   1 F= -.70836907E+02 E0= -.70830009E+02  d E =-.137975E-01  mag=     2.0000

V2O5, as DFT relaxed it:
Pmmn (origin choice 1); a 3.535, b 11.566, c 4.216, α 90.0, β 90.0, γ 90.0
V 4e 0.000 0.148 0.889
O 2a 0.000 0.000 0.994
O 4e 0.000 0.147 0.514
O 4e 0.500 0.181 0.997
V has 5 O at 1.58–2.03 Å, not counting any longer bonds.

The relaxation of V2O5 on the coarser k-mesh, printed by the script:
step   energy/eV  volume/Å³  force/(eV/Å)  pressure/GPa  cycles
   1  -155.85503    175.729        0.9727        -3.795      15
   2  -155.86744    172.226        0.9131         -2.75      12
   3  -155.90783     172.54        0.1343        -0.494      11
   4  -155.90942    172.878        0.0607         0.058      11
   5  -155.90987    172.378        0.0052         0.057      11

VASP's OSZICAR for V2O5, on the final 7×6×2 k-mesh:
       N       E                     dE             d eps       ncg     rms          rms(c)
DAV:   1    -0.158293196885E+03   -0.15829E+03   -0.44967E+00  8780   0.592E+01    0.116E+01
DAV:   2    -0.159084820482E+03   -0.79162E+00   -0.77866E+00  9096   0.842E+01    0.171E+01
DAV:   3    -0.155965294590E+03    0.31195E+01   -0.21820E+00  8944   0.608E+01    0.175E+00
DAV:   4    -0.155945408929E+03    0.19886E-01   -0.48980E-01  8976   0.554E+00    0.153E+00
DAV:   5    -0.155911214878E+03    0.34194E-01   -0.35977E-02  9376   0.473E+00    0.421E-01
DAV:   6    -0.155918950405E+03   -0.77355E-02   -0.24172E-02  9376   0.313E+00    0.796E-01
DAV:   7    -0.155912240667E+03    0.67097E-02   -0.54972E-03  9200   0.227E+00    0.275E-01
DAV:   8    -0.155912256489E+03   -0.15822E-04   -0.10601E-03  8968   0.288E-01    0.193E-01
DAV:   9    -0.155912001415E+03    0.25507E-03   -0.26194E-04  8968   0.332E-01    0.113E-01
DAV:  10    -0.155911956457E+03    0.44958E-04   -0.56859E-05  8024   0.788E-02    0.892E-02
DAV:  11    -0.155911884208E+03    0.72250E-04   -0.10228E-04  8692   0.196E-01    0.268E-02
DAV:  12    -0.155911880775E+03    0.34326E-05   -0.13536E-05  5024   0.466E-02
   1 F= -.15591188E+03 E0= -.15591188E+03  d E =-.623038E-29

SnO2, as DFT relaxed it:
P42/mnm; a 4.747, b 4.747, c 3.201, α 90.0, β 90.0, γ 90.0
Sn 2a 0.500 0.500 0.500
O 4f 0.194 0.806 0.500
Sn has 6 O at 2.05–2.06 Å.

The relaxation of SnO2 on the coarser k-mesh, printed by the script:
step  energy/eV  volume/Å³  force/(eV/Å)  pressure/GPa  cycles
   1  -83.33598     72.544         0.046        -0.988       8
   2  -83.33777      72.13        0.0026         0.104       9

VASP's OSZICAR for SnO2, on the final 7×5×5 k-mesh:
       N       E                     dE             d eps       ncg     rms          rms(c)
DAV:   1    -0.833413162231E+02   -0.83341E+02   -0.18655E+00  4016   0.263E+01    0.229E+00
DAV:   2    -0.833386067371E+02    0.27095E-02   -0.93644E-02  3664   0.920E+00    0.171E+00
DAV:   3    -0.833402153889E+02   -0.16087E-02   -0.98890E-03  3568   0.102E+00    0.622E-01
DAV:   4    -0.833404517520E+02   -0.23636E-03   -0.79147E-04  3856   0.842E-01    0.624E-02
DAV:   5    -0.833404766336E+02   -0.24882E-04   -0.13188E-04  3952   0.105E-01    0.180E-02
DAV:   6    -0.833404737198E+02    0.29138E-05   -0.38391E-06  3296   0.110E-01    0.542E-03
DAV:   7    -0.833404729011E+02    0.81864E-06   -0.53228E-07  2224   0.149E-02
   1 F= -.83340473E+02 E0= -.83340473E+02  d E =-.138648E-38

The lowest states of the two searches for Nb4V4SnO21, in the potential:
group  atoms  Å³/atom  meV/atom
P1        60    11.16       0.0
P1        60    11.19       0.0
P1        60    11.19       0.0
P1        60    11.19       0.1
P1        60    11.17       0.2
P1        60    11.19       0.3
P1        60    11.16       1.8
P1        60    11.15       2.6
P1        60    11.18       2.7
P1        60    11.18       2.8
P1        60    11.18       3.0
P1        60    11.14       3.0

The lowest of them:
P1; a 7.289, b 10.375, c 10.486, α 110.7, β 104.3, γ 104.0
Nb 0.299 0.048 0.841
Nb 0.928 0.085 0.574
Nb 0.633 0.700 0.518
Nb 0.152 0.709 0.523
Nb 0.014 0.121 0.312
Nb 0.240 0.759 0.248
Nb 0.964 0.377 0.167
Nb 0.347 0.783 0.979
V 0.449 0.086 0.591
V 0.814 0.042 0.857
V 0.700 0.441 0.652
V 0.843 0.784 0.980
V 0.207 0.455 0.663
V 0.101 0.412 0.918
V 0.483 0.373 0.195
V 0.511 0.121 0.323
Sn 0.586 0.417 0.914
Sn 0.741 0.744 0.248
O 0.361 0.185 0.022
O 0.603 0.044 0.890
O 0.699 0.380 0.089
O 0.953 0.252 0.951
O 0.686 0.089 0.659
O 0.430 0.200 0.777
O 0.734 0.633 0.046
O 0.799 0.417 0.820
O 0.539 0.252 0.540
O 0.447 0.462 0.745
O 0.897 0.454 0.607
O 0.819 0.667 0.821
O 0.231 0.872 0.866
O 0.929 0.976 0.965
O 0.686 0.850 0.692
O 0.925 0.710 0.560
O 0.032 0.048 0.750
O 0.300 0.924 0.626
O 0.034 0.750 0.334
O 0.768 0.870 0.455
O 0.065 0.304 0.714
O 0.135 0.084 0.502
O 0.868 0.915 0.204
O 0.793 0.128 0.423
O 0.244 0.131 0.279
O 0.147 0.337 0.492
O 0.576 0.533 0.550
O 0.262 0.627 0.643
O 0.026 0.505 0.355
O 0.266 0.370 0.220
O 0.371 0.707 0.415
O 0.620 0.578 0.297
O 0.345 0.420 0.990
O 0.096 0.532 0.111
O 0.396 0.968 0.385
O 0.458 0.749 0.166
O 0.195 0.578 0.868
O 0.124 0.796 0.089
O 0.573 0.795 0.943
O 0.484 0.005 0.159
O 0.893 0.200 0.193
O 0.596 0.308 0.302
Nb has 6 O at 1.77–2.22 Å; V has 5 or 6 O at 1.61–2.19 Å (uncounted ones from 2.21); Sn has 6 O at 2.00–2.11 Å; Nb–Nb contacts of 3.09 Å; Nb–V contacts of 3.12 Å.

The lowest states of the two searches for Nb2V5Sn2O21, in the potential:
group  atoms  Å³/atom  meV/atom
P1        60    10.99       0.0
P1        60    10.97       0.3
P1        60    11.00       0.8
P1        60    11.01       0.9
P1        60    11.00       1.3
P1        60    11.00       1.5
P1        60    11.01      17.3
P1        60    11.02      17.4
P1        60    11.02      17.7
P1        60    11.04      18.2
P1        60    11.04      18.4
P1        60    11.05      18.4

The lowest of them:
P1; a 7.258, b 10.234, c 10.455, α 109.5, β 105.0, γ 103.9
Nb 0.699 0.331 0.838
Nb 0.954 0.715 0.900
Nb 0.373 0.957 0.766
Nb 0.224 0.624 0.437
V 0.773 0.374 0.560
V 0.565 0.291 0.110
V 0.107 0.037 0.226
V 0.286 0.362 0.574
V 0.715 0.626 0.431
V 0.892 0.980 0.768
V 0.197 0.335 0.842
V 0.434 0.689 0.894
V 0.617 0.037 0.239
V 0.073 0.297 0.096
Sn 0.491 0.004 0.498
Sn 0.835 0.668 0.168
Sn 0.991 0.001 0.496
Sn 0.336 0.664 0.164
O 0.643 0.710 0.858
O 0.885 0.570 0.723
O 0.287 0.502 0.789
O 0.531 0.372 0.664
O 0.815 0.550 0.959
O 0.881 0.329 0.745
O 0.436 0.335 0.908
O 0.508 0.121 0.705
O 0.789 0.290 0.998
O 0.042 0.167 0.876
O 0.442 0.098 0.944
O 0.685 0.963 0.807
O 0.317 0.780 0.792
O 0.679 0.218 0.220
O 0.979 0.380 0.526
O 0.229 0.246 0.406
O 0.627 0.177 0.458
O 0.867 0.046 0.323
O 0.146 0.225 0.634
O 0.202 0.994 0.405
O 0.779 0.001 0.592
O 0.829 0.778 0.365
O 0.112 0.957 0.669
O 0.376 0.835 0.553
O 0.760 0.743 0.593
O 0.992 0.619 0.465
O 0.653 0.453 0.450
O 0.010 0.889 0.868
O 0.322 0.049 0.200
O 0.564 0.926 0.073
O 0.959 0.835 0.114
O 0.215 0.714 0.994
O 0.493 0.890 0.297
O 0.549 0.669 0.071
O 0.121 0.667 0.254
O 0.179 0.444 0.024
O 0.458 0.619 0.338
O 0.700 0.488 0.201
O 0.100 0.409 0.260
O 0.350 0.284 0.137
O 0.995 0.113 0.123
O 0.338 0.536 0.552
Nb has 6 O at 1.78–2.22 Å; V has 4 to 6 O at 1.61–2.16 Å (uncounted ones from 2.23); Sn has 6 O at 2.01–2.08 Å.

The lowest states of the two searches for NbV6Sn2O21, in the potential:
group  atoms  Å³/atom  meV/atom
P1        60    10.79       0.0
P1        60    10.79       0.0
P1        60    10.79       0.1
P1        60    10.78       0.2
P1        60    10.79       0.5
P1        60    10.79       0.5
P1        60    10.79       0.7
P1        60    10.79       0.7
P1        60    10.78       0.8
P1        60    10.78       0.8
P1        60    10.78       0.8
P1        60    10.78       0.8

The lowest of them:
P1; a 7.231, b 10.128, c 10.355, α 108.8, β 105.4, γ 103.7
Nb 0.176 0.334 0.826
Nb 0.769 0.369 0.558
V 0.374 0.964 0.762
V 0.560 0.296 0.109
V 0.956 0.711 0.901
V 0.998 0.995 0.498
V 0.709 0.634 0.427
V 0.887 0.969 0.763
V 0.109 0.029 0.232
V 0.279 0.373 0.563
V 0.046 0.289 0.098
V 0.223 0.632 0.435
V 0.447 0.709 0.898
V 0.625 0.033 0.237
Sn 0.670 0.333 0.837
Sn 0.495 0.993 0.497
Sn 0.325 0.661 0.160
Sn 0.829 0.664 0.164
O 0.432 0.081 0.931
O 0.684 0.955 0.803
O 0.794 0.284 0.010
O 0.703 0.490 0.212
O 0.450 0.332 0.926
O 0.507 0.108 0.702
O 0.828 0.554 0.964
O 0.884 0.326 0.745
O 0.617 0.162 0.445
O 0.535 0.373 0.659
O 0.653 0.714 0.863
O 0.893 0.586 0.733
O 0.331 0.787 0.791
O 0.671 0.209 0.213
O 0.767 0.747 0.596
O 0.016 0.618 0.470
O 0.129 0.950 0.672
O 0.042 0.157 0.874
O 0.790 0.996 0.588
O 0.842 0.778 0.370
O 0.154 0.210 0.637
O 0.203 0.995 0.408
O 0.960 0.838 0.117
O 0.867 0.041 0.326
O 0.004 0.375 0.529
O 0.229 0.249 0.401
O 0.652 0.457 0.443
O 0.004 0.874 0.875
O 0.107 0.412 0.263
O 0.345 0.283 0.136
O 0.457 0.623 0.341
O 0.372 0.822 0.549
O 0.120 0.667 0.260
O 0.173 0.437 0.028
O 0.487 0.883 0.292
O 0.542 0.663 0.072
O 0.293 0.503 0.793
O 0.205 0.714 0.989
O 0.314 0.043 0.195
O 0.566 0.916 0.068
O 0.995 0.122 0.124
O 0.342 0.541 0.543
Nb has 6 O at 1.79–2.21 Å; V has 4 to 6 O at 1.61–2.18 Å (uncounted ones from 2.20); Sn has 6 O at 2.01–2.08 Å; Nb–V contacts of 3.13 Å.

The lowest states of the two searches for Nb3V4Sn2O21, in the potential:
group  atoms  Å³/atom  meV/atom
P1        60    11.18       0.0
P1        60    11.14       0.4
P1        60    11.16       0.9
P1        60    11.16       1.5
P1        60    11.17       1.7
P1        60    11.12       2.2
P1        60    11.12       2.3
P1        60    11.16       2.5
P1        60    11.12       2.8
P1        60    11.16       2.9
P1        60    11.12       3.5
P1        60    11.15       3.6

The lowest of them:
P1; a 7.253, b 10.345, c 10.493, α 109.5, β 104.8, γ 103.8
Nb 0.676 0.326 0.841
Nb 0.775 0.377 0.564
Nb 0.958 0.717 0.905
Nb 0.181 0.347 0.833
Nb 0.228 0.628 0.440
Nb 0.624 0.044 0.239
V 0.375 0.956 0.767
V 0.562 0.297 0.101
V 0.718 0.630 0.433
V 0.896 0.980 0.772
V 0.105 0.033 0.230
V 0.284 0.366 0.568
V 0.071 0.294 0.099
V 0.460 0.718 0.912
Sn 0.499 0.998 0.503
Sn 0.006 0.994 0.502
Sn 0.835 0.665 0.166
Sn 0.341 0.666 0.168
O 0.439 0.084 0.931
O 0.684 0.963 0.804
O 0.795 0.288 0.998
O 0.043 0.164 0.881
O 0.452 0.332 0.918
O 0.515 0.119 0.706
O 0.820 0.547 0.961
O 0.881 0.328 0.750
O 0.287 0.503 0.798
O 0.534 0.373 0.667
O 0.650 0.709 0.856
O 0.899 0.578 0.727
O 0.324 0.797 0.786
O 0.682 0.222 0.212
O 0.761 0.743 0.595
O 0.994 0.615 0.466
O 0.125 0.955 0.677
O 0.376 0.833 0.554
O 0.790 0.999 0.594
O 0.838 0.774 0.368
O 0.156 0.218 0.639
O 0.214 0.994 0.409
O 0.625 0.167 0.456
O 0.887 0.043 0.333
O 0.001 0.372 0.528
O 0.239 0.248 0.406
O 0.648 0.455 0.443
O 0.007 0.887 0.874
O 0.107 0.409 0.262
O 0.349 0.281 0.132
O 0.461 0.622 0.340
O 0.699 0.485 0.200
O 0.121 0.663 0.255
O 0.182 0.444 0.030
O 0.495 0.885 0.301
O 0.552 0.662 0.076
O 0.961 0.835 0.119
O 0.218 0.715 0.999
O 0.319 0.046 0.198
O 0.570 0.916 0.061
O 0.996 0.113 0.131
O 0.345 0.535 0.552
Nb has 6 O at 1.77–2.28 Å; V has 5 or 6 O at 1.60–2.17 Å (uncounted ones from 2.23); Sn has 6 O at 2.00–2.10 Å; Nb–V contacts of 3.11–3.12 Å.

The lowest states of the two searches for V3O7, in the potential:
group  atoms  Å³/atom  meV/atom
C2        10    13.70       0.0
C2        10    13.70       0.0
Pnc2      20    13.84       1.6
Cc        20    10.01      10.7
Cc        20    10.01      10.7
Cc        20    12.87      14.8
Cc        20    12.86      14.8
P1        30    13.69      17.4
P1        30    13.72      17.9
P1        20    10.06      19.9
P1        20    10.06      19.9
Cm        10    12.29      20.8

The lowest of them:
C2; a 14.037, b 3.685, c 5.303, α 90.0, β 92.6, γ 90.0
V 4c 0.336 0.988 0.965
V 2b 0.000 0.562 0.500
O 4c 0.074 0.495 0.822
O 4c 0.120 0.494 0.321
O 2b 0.000 0.002 0.500
O 4c 0.199 0.990 0.006
V has 5 or 6 O at 1.62–2.07 Å, not counting any longer bonds.

The lowest states of the two searches for V6O13, in the potential:
group  atoms  Å³/atom  meV/atom
P-1       38    11.44       0.0
Cm        19    11.42       0.9
P1        19    11.18       1.1
P1        19    11.18       1.1
P1        38    11.42       3.6
P1        38    11.42       3.8
P1        19    11.35       4.5
P1        19    11.35       4.5
P1        38    11.51       6.0
P1        38    11.39       6.7
Cm        19    11.42       7.3
P1        38    11.54       7.4

The lowest of them:
P-1; a 6.239, b 7.359, c 10.091, α 90.0, β 79.6, γ 72.8
V 2i 0.569 0.858 0.867
V 2i 0.172 0.207 0.864
V 2i 0.315 0.177 0.497
V 2i 0.568 0.358 0.866
V 2i 0.173 0.707 0.864
V 2i 0.283 0.680 0.498
O 2i 0.229 0.194 0.698
O 2i 0.640 0.839 0.700
O 2i 0.879 0.780 0.907
O 2i 0.235 0.942 0.888
O 2i 0.505 0.874 0.089
O 2i 0.994 0.255 0.500
O 2i 0.353 0.918 0.500
O 2i 0.231 0.692 0.698
O 2i 0.640 0.340 0.700
O 2i 0.878 0.280 0.907
O 2i 0.235 0.441 0.889
O 2i 0.505 0.374 0.089
O 2i 0.361 0.405 0.499
V has 5 or 6 O at 1.64–2.12 Å (uncounted ones from 2.21).

The lowest states of the two searches for NbV5O13, in the potential:
group  atoms  Å³/atom  meV/atom
P1        38    11.89       0.0
P1        38    11.89       0.0
P1        38    11.89       1.2
P1        38    11.91       1.2
P1        38    11.91       1.2
P1        38    11.87       1.6
P1        38    11.91       1.7
P-1       38    11.88       1.8
P-1       38    11.89       1.8
P1        38    11.87       1.9
P1        38    11.88       1.9
P1        38    11.90       2.0

The lowest of them:
P1; a 6.343, b 7.444, c 10.841, α 70.0, β 74.4, γ 73.1
Nb 0.170 0.520 0.373
Nb 0.286 0.679 0.996
V 0.437 0.323 0.635
V 0.578 0.171 0.367
V 0.830 0.975 0.636
V 0.685 0.836 0.002
V 0.439 0.828 0.626
V 0.569 0.677 0.366
V 0.823 0.475 0.639
V 0.176 0.026 0.363
V 0.695 0.330 0.002
V 0.282 0.181 0.997
O 0.770 0.908 0.800
O 0.227 0.594 0.192
O 0.359 0.257 0.799
O 0.642 0.239 0.203
O 0.118 0.423 0.594
O 0.887 0.078 0.404
O 0.763 0.252 0.616
O 0.244 0.239 0.389
O 0.501 0.418 0.414
O 0.514 0.079 0.586
O 0.991 0.746 0.995
O 0.640 0.598 0.999
O 0.371 0.408 0.994
O 0.774 0.408 0.802
O 0.236 0.093 0.199
O 0.357 0.769 0.791
O 0.638 0.741 0.201
O 0.119 0.926 0.592
O 0.863 0.576 0.416
O 0.763 0.754 0.613
O 0.238 0.752 0.389
O 0.499 0.920 0.412
O 0.505 0.577 0.594
O 0.009 0.251 0.002
O 0.645 0.081 0.000
O 0.355 0.914 0.997
Nb has 6 O at 1.79–2.22 Å; V has 5 or 6 O at 1.63–2.19 Å (uncounted ones from 2.21); Nb–V contacts of 3.05–3.11 Å.
